# Tests for magnetic moments: VBSO3

The nominal charges in VBSO3 are V +5, B +3, S -2 and O -2.

Our DFT code, spin-polarised r²SCAN, polymorph S14, seeded moments: parallel (some lines and columns)
Crystal: 48 atoms, lattice volume = 634.594 Å³
Starting moments: Σ|m| = 48 μB on 48 of 48 sites
SCF iter   1: F=-45129.724112 eV  dr2=4.51e2  M=14.806 μB ∫|m|=15.454 μB
SCF iter   2: F=-45473.163016 eV  dr2=6.93e1  M=6.197 μB ∫|m|=7.678 μB
SCF iter  19: F=-45516.929348 eV  dr2=6.08e-4  M=6.013 μB ∫|m|=8.896 μB
SCF iter  37: F=-45516.954645 eV  dr2=2.22e-7  M=6.012 μB ∫|m|=9.398 μB
SCF converged after 37 iterations
Magnetization: 6.0124 μB (163.0062 up, 156.9938 down)
Absolute magnetization: 9.6261 μB (∫|ρ↑−ρ↓|, with the PAW one-centre terms)
E sigma→0 (E₀):  -45516.953318 eV

Our DFT code, spin-polarised r²SCAN, polymorph S15, seeded moments: parallel (some lines and columns)
Crystal: 48 atoms, lattice volume = 590.316 Å³
Starting moments: Σ|m| = 48 μB on 48 of 48 sites
SCF iter   1: F=-45234.063698 eV  dr2=3.35e2  M=14.694 μB ∫|m|=15.322 μB
SCF iter   2: F=-45491.497817 eV  dr2=4.62e1  M=8.000 μB ∫|m|=9.121 μB
SCF iter  13: F=-45517.956119 eV  dr2=1.37e-2  M=8.000 μB ∫|m|=11.759 μB
SCF iter  25: F=-45517.993796 eV  dr2=1.71e-7  M=8.000 μB ∫|m|=12.800 μB
SCF converged after 25 iterations
Magnetization: 8.0000 μB (164.0000 up, 156.0000 down)
Absolute magnetization: 12.8126 μB (∫|ρ↑−ρ↓|, with the PAW one-centre terms)
E sigma→0 (E₀):  -45517.993788 eV

Our DFT code, spin-polarised r²SCAN, polymorph S57, seeded moments: parallel (some lines and columns)
Crystal: 24 atoms, lattice volume = 294.146 Å³
Starting moments: Σ|m| = 24 μB on 24 of 24 sites
SCF iter   1: F=-22378.109354 eV  dr2=4.24e2  M=9.884 μB ∫|m|=10.035 μB
SCF iter   2: F=-22743.025306 eV  dr2=2.68e1  M=2.055 μB ∫|m|=2.926 μB
SCF iter  25: F=-22757.607993 eV  dr2=1.38e-6  M=0.000 μB ∫|m|=0.009 μB
SCF iter  48: F=-22757.607997 eV  dr2=1.56e-10  M=0.000 μB ∫|m|=0.000 μB
SCF converged after 48 iterations
Magnetization: 0.0000 μB (80.0000 up, 80.0000 down)
Absolute magnetization: 0.0001 μB (∫|ρ↑−ρ↓|, with the PAW one-centre terms)
E sigma→0 (E₀):  -22757.607997 eV

Our DFT code, spin-polarised r²SCAN, polymorph S57, seeded moments: opposed 1 (some lines and columns)
Crystal: 24 atoms, lattice volume = 294.146 Å³
Starting moments: Σ|m| = 24 μB on 24 of 24 sites
SCF iter   1: F=-22437.719137 eV  dr2=3.62e2  M=0.810 μB ∫|m|=10.495 μB
SCF iter   2: F=-22743.407882 eV  dr2=2.54e1  M=0.225 μB ∫|m|=5.095 μB
SCF iter   7: F=-22757.028458 eV  dr2=9.03e-1  M=0.000 μB ∫|m|=2.764 μB
SCF iter  13: F=-22758.120299 eV  dr2=1.77e-7  M=0.000 μB ∫|m|=4.564 μB
SCF converged after 13 iterations
Magnetization: 0.0000 μB (80.0000 up, 80.0000 down)
Absolute magnetization: 4.5671 μB (∫|ρ↑−ρ↓|, with the PAW one-centre terms)
E sigma→0 (E₀):  -22758.120299 eV

Our DFT code, spin-polarised r²SCAN, polymorph S57, seeded moments: opposed 2 (some lines and columns)
Crystal: 24 atoms, lattice volume = 294.146 Å³
Starting moments: Σ|m| = 24 μB on 24 of 24 sites
SCF iter   1: F=-22422.996322 eV  dr2=3.77e2  M=-2.812 μB ∫|m|=9.913 μB
SCF iter   2: F=-22741.185975 eV  dr2=2.83e1  M=-0.827 μB ∫|m|=4.257 μB
SCF iter  46: F=-22757.608021 eV  dr2=3.14e-7  M=0.000 μB ∫|m|=0.044 μB
SCF iter  90: F=-22757.607998 eV  dr2=2.19e-8  M=0.000 μB ∫|m|=0.006 μB
SCF converged after 90 iterations
Magnetization: 0.0000 μB (80.0000 up, 80.0000 down)
Absolute magnetization: 0.0062 μB (∫|ρ↑−ρ↓|, with the PAW one-centre terms)
E sigma→0 (E₀):  -22757.607998 eV

Our DFT code, spin-polarised r²SCAN+U with U in eV of V 5.34, polymorph S7, seeded moments: free atoms (some lines and columns)
Crystal: 24 atoms, lattice volume = 293.876 Å³
Starting moments: Σ|m| = 5.86 μB on 6 of 24 sites
SCF iter   1: F=-22677.039637 eV  dr2=8.80e1  M=8.736 μB ∫|m|=11.002 μB
SCF iter   2: F=-22734.498023 eV  dr2=1.57e1  M=7.060 μB ∫|m|=9.697 μB
SCF iter  13: F=-22744.962253 eV  dr2=8.78e-4  M=6.000 μB ∫|m|=8.782 μB
SCF iter  24: F=-22744.967772 eV  dr2=3.68e-6  M=6.000 μB ∫|m|=8.791 μB
SCF converged after 24 iterations
Magnetization: 6.0000 μB (83.0000 up, 77.0000 down)
Absolute magnetization: 8.7813 μB (∫|ρ↑−ρ↓|, with the PAW one-centre terms)
E sigma→0 (E₀):  -22744.967768 eV

Our DFT code, spin-polarised r²SCAN+U with U in eV of V 5.34, polymorph S7, seeded moments: nominal charges (some lines and columns)
Crystal: 24 atoms, lattice volume = 293.876 Å³
Starting moments: Σ|m| = 0.38 μB on 2 of 24 sites
SCF iter   1: dr2=3.10e1  M=0.056 μB ∫|m|=0.129 μB
SCF iter   2: dr2=6.29e1  M=0.018 μB ∫|m|=0.107 μB
SCF iter   9: dr2=5.51e0  M=0.525 μB ∫|m|=0.616 μB
SCF iter  17: F=-22743.929760 eV  dr2=7.83e-6  M=2.000 μB ∫|m|=6.685 μB
SCF converged after 17 iterations
Magnetization: 2.0000 μB (81.0000 up, 79.0000 down)
Absolute magnetization: 7.0274 μB (∫|ρ↑−ρ↓|, with the PAW one-centre terms)
E sigma→0 (E₀):  -22743.929760 eV

Our DFT code, spin-polarised r²SCAN+U with U in eV of V 5.34, polymorph S7, seeded moments: last state (some lines and columns)
Crystal: 24 atoms, lattice volume = 293.876 Å³
Starting moments: Σ|m| = 7.62 μB on 6 of 24 sites
SCF iter   1: dr2=7.19e1  M=8.505 μB ∫|m|=10.263 μB
SCF iter   2: dr2=1.47e1  M=6.771 μB ∫|m|=8.878 μB
SCF iter  11: F=-22744.950168 eV  dr2=2.41e-2  M=6.000 μB ∫|m|=8.673 μB
SCF iter  21: F=-22744.967848 eV  dr2=8.27e-6  M=6.000 μB ∫|m|=8.792 μB
SCF converged after 21 iterations
Magnetization: 6.0000 μB (83.0000 up, 77.0000 down)
Absolute magnetization: 8.7818 μB (∫|ρ↑−ρ↓|, with the PAW one-centre terms)
E sigma→0 (E₀):  -22744.967843 eV

Our DFT code, spin-polarised r²SCAN, polymorph S2 (state S1), seeded moments: parallel (some lines and columns)
Crystal: 24 atoms, lattice volume = 282.571 Å³
Starting moments: Σ|m| = 24 μB on 24 of 24 sites
SCF iter   1: F=-22477.412783 eV  dr2=3.19e2  M=8.238 μB ∫|m|=8.498 μB
SCF iter   2: F=-22742.687273 eV  dr2=2.64e1  M=3.855 μB ∫|m|=4.378 μB
SCF iter  14: F=-22757.993709 eV  dr2=1.91e-2  M=6.000 μB ∫|m|=7.573 μB
SCF iter  26: F=-22758.007179 eV  dr2=4.37e-7  M=6.000 μB ∫|m|=7.377 μB
SCF converged after 26 iterations
Magnetization: 6.0000 μB (83.0000 up, 77.0000 down)
Absolute magnetization: 7.3855 μB (∫|ρ↑−ρ↓|, with the PAW one-centre terms)
E sigma→0 (E₀):  -22758.007179 eV

Our DFT code, spin-polarised r²SCAN, polymorph S11, seeded moments: parallel (some lines and columns)
Crystal: 48 atoms, lattice volume = 585.543 Å³
Starting moments: Σ|m| = 48 μB on 48 of 48 sites
SCF iter   1: F=-45239.573398 eV  dr2=3.28e2  M=14.479 μB ∫|m|=15.143 μB
SCF iter   2: F=-45486.817986 eV  dr2=5.00e1  M=8.039 μB ∫|m|=9.140 μB
SCF iter  13: F=-45517.097748 eV  dr2=3.34e-2  M=8.001 μB ∫|m|=11.762 μB
SCF iter  25: F=-45517.140064 eV  dr2=2.09e-6  M=8.002 μB ∫|m|=12.779 μB
SCF converged after 25 iterations
Magnetization: 8.0020 μB (164.0010 up, 155.9990 down)
Absolute magnetization: 12.7903 μB (∫|ρ↑−ρ↓|, with the PAW one-centre terms)
E sigma→0 (E₀):  -45517.139948 eV

Our DFT code, spin-polarised r²SCAN, polymorph S12, seeded moments: parallel (some lines and columns)
Crystal: 48 atoms, lattice volume = 583.276 Å³
Starting moments: Σ|m| = 48 μB on 48 of 48 sites
SCF iter   1: F=-45236.934917 eV  dr2=3.31e2  M=14.451 μB ∫|m|=15.118 μB
SCF iter   2: F=-45486.550088 eV  dr2=5.03e1  M=8.023 μB ∫|m|=9.120 μB
SCF iter  14: F=-45517.102757 eV  dr2=2.40e-2  M=8.003 μB ∫|m|=11.949 μB
SCF iter  27: F=-45517.143333 eV  dr2=1.07e-6  M=8.004 μB ∫|m|=12.876 μB
SCF converged after 27 iterations
Magnetization: 8.0037 μB (164.0018 up, 155.9982 down)
Absolute magnetization: 12.8875 μB (∫|ρ↑−ρ↓|, with the PAW one-centre terms)
E sigma→0 (E₀):  -45517.143098 eV

Our DFT code, spin-polarised r²SCAN, polymorph S13, seeded moments: parallel (some lines and columns)
Crystal: 48 atoms, lattice volume = 578.931 Å³
Starting moments: Σ|m| = 48 μB on 48 of 48 sites
SCF iter   1: F=-45146.115521 eV  dr2=4.29e2  M=17.633 μB ∫|m|=18.125 μB
SCF iter   2: F=-45457.019892 eV  dr2=8.47e1  M=10.015 μB ∫|m|=11.098 μB
SCF iter  15: F=-45517.364751 eV  dr2=2.45e-2  M=11.000 μB ∫|m|=13.096 μB
SCF iter  29: F=-45517.378020 eV  dr2=1.04e-6  M=11.000 μB ∫|m|=13.005 μB
SCF converged after 29 iterations
Magnetization: 11.0000 μB (165.5000 up, 154.5000 down)
Absolute magnetization: 13.0183 μB (∫|ρ↑−ρ↓|, with the PAW one-centre terms)
E sigma→0 (E₀):  -45517.374492 eV

Our DFT code, spin-polarised r²SCAN+U with U in eV of V 5.19, polymorph S40, seeded moments: free atoms (some lines and columns)
Crystal: 48 atoms, lattice volume = 652.091 Å³
Starting moments: Σ|m| = 11.7 μB on 12 of 48 sites
SCF iter   1: F=-45332.549087 eV  dr2=2.04e2  M=16.078 μB ∫|m|=21.042 μB
SCF iter   2: F=-45467.546021 eV  dr2=3.66e1  M=12.000 μB ∫|m|=17.459 μB
SCF iter  14: F=-45489.723284 eV  dr2=4.45e-4  M=12.000 μB ∫|m|=16.630 μB
SCF iter  27: F=-45489.731218 eV  dr2=2.26e-6  M=12.000 μB ∫|m|=16.548 μB
SCF converged after 27 iterations
Magnetization: 12.0000 μB (166.0000 up, 154.0000 down)
Absolute magnetization: 16.5401 μB (∫|ρ↑−ρ↓|, with the PAW one-centre terms)
E sigma→0 (E₀):  -45489.731218 eV

Our DFT code, spin-polarised r²SCAN+U with U in eV of V 5.19, polymorph S40, seeded moments: nominal charges (some lines and columns)
Crystal: 48 atoms, lattice volume = 652.091 Å³
Starting moments: Σ|m| = 0.64 μB on 4 of 48 sites
SCF iter   1: dr2=1.77e2  M=0.102 μB ∫|m|=0.257 μB
SCF iter   2: dr2=1.57e2  M=0.001 μB ∫|m|=0.215 μB
SCF iter  20: F=-45489.162929 eV  dr2=1.34e-1  M=4.000 μB ∫|m|=13.686 μB
SCF iter  39: F=-45489.500243 eV  dr2=1.02e-5  M=4.000 μB ∫|m|=15.062 μB
SCF converged after 39 iterations
Magnetization: 4.0000 μB (162.0000 up, 158.0000 down)
Absolute magnetization: 15.0513 μB (∫|ρ↑−ρ↓|, with the PAW one-centre terms)
E sigma→0 (E₀):  -45489.500243 eV

Our DFT code, spin-polarised r²SCAN+U with U in eV of V 5.19, polymorph S40, seeded moments: last state (some lines and columns)
Crystal: 48 atoms, lattice volume = 652.091 Å³
Starting moments: Σ|m| = 14.74 μB on 12 of 48 sites
SCF iter   1: dr2=1.83e2  M=16.000 μB ∫|m|=20.191 μB
SCF iter   2: dr2=2.74e1  M=12.000 μB ∫|m|=16.415 μB
SCF iter  11: F=-45489.724423 eV  dr2=3.65e-3  M=12.000 μB ∫|m|=16.548 μB
SCF iter  20: F=-45489.730963 eV  dr2=4.63e-6  M=12.000 μB ∫|m|=16.555 μB
SCF converged after 20 iterations
Magnetization: 12.0000 μB (166.0000 up, 154.0000 down)
Absolute magnetization: 16.5468 μB (∫|ρ↑−ρ↓|, with the PAW one-centre terms)
E sigma→0 (E₀):  -45489.730963 eV

Our DFT code, spin-polarised r²SCAN, polymorph S52, seeded moments: parallel (some lines and columns)
Crystal: 24 atoms, lattice volume = 327.948 Å³
Starting moments: Σ|m| = 24 μB on 24 of 24 sites
SCF iter   1: F=-22597.244159 eV  dr2=1.91e2  M=7.481 μB ∫|m|=7.817 μB
SCF iter   2: F=-22736.990604 eV  dr2=3.41e1  M=2.952 μB ∫|m|=3.712 μB
SCF iter  13: F=-22757.941967 eV  dr2=4.77e-4  M=3.301 μB ∫|m|=4.036 μB
SCF iter  25: F=-22757.953409 eV  dr2=1.18e-6  M=3.339 μB ∫|m|=4.381 μB
SCF converged after 25 iterations
Magnetization: 3.3388 μB (81.6694 up, 78.3306 down)
Absolute magnetization: 4.3809 μB (∫|ρ↑−ρ↓|, with the PAW one-centre terms)
E sigma→0 (E₀):  -22757.949525 eV

Our DFT code, spin-polarised r²SCAN, polymorph S53, seeded moments: parallel (some lines and columns)
Crystal: 48 atoms, lattice volume = 608.427 Å³
Starting moments: Σ|m| = 48 μB on 48 of 48 sites
SCF iter   1: F=-44847.264930 eV  dr2=7.51e2  M=18.658 μB ∫|m|=19.055 μB
SCF iter   2: F=-45483.766391 eV  dr2=5.54e1  M=5.817 μB ∫|m|=7.362 μB
SCF iter  12: F=-45516.023615 eV  dr2=9.62e-2  M=4.000 μB ∫|m|=9.661 μB
SCF iter  22: F=-45516.280766 eV  dr2=1.73e-6  M=4.000 μB ∫|m|=11.317 μB
SCF converged after 22 iterations
Magnetization: 4.0000 μB (162.0000 up, 158.0000 down)
Absolute magnetization: 11.3118 μB (∫|ρ↑−ρ↓|, with the PAW one-centre terms)
E sigma→0 (E₀):  -45516.280766 eV

Our DFT code, spin-polarised r²SCAN, polymorph S65, seeded moments: parallel (some lines and columns)
Crystal: 48 atoms, lattice volume = 646.991 Å³
Starting moments: Σ|m| = 48 μB on 48 of 48 sites
SCF iter   1: F=-45160.903160 eV  dr2=4.19e2  M=14.043 μB ∫|m|=14.775 μB
SCF iter   2: F=-45475.056830 eV  dr2=6.67e1  M=6.223 μB ∫|m|=7.673 μB
SCF iter  14: F=-45516.586460 eV  dr2=7.26e-3  M=6.053 μB ∫|m|=8.493 μB
SCF iter  27: F=-45516.598999 eV  dr2=1.12e-6  M=6.034 μB ∫|m|=8.955 μB
SCF converged after 27 iterations
Magnetization: 6.0340 μB (163.0170 up, 156.9830 down)
Absolute magnetization: 8.9523 μB (∫|ρ↑−ρ↓|, with the PAW one-centre terms)
E sigma→0 (E₀):  -45516.587392 eV

Our DFT code, spin-polarised r²SCAN, polymorph S9, seeded moments: parallel (some lines and columns)
Crystal: 48 atoms, lattice volume = 586.468 Å³
Starting moments: Σ|m| = 48 μB on 48 of 48 sites
SCF iter   1: F=-45227.697610 eV  dr2=3.41e2  M=15.082 μB ∫|m|=15.704 μB
SCF iter   2: F=-45482.798719 eV  dr2=5.54e1  M=8.000 μB ∫|m|=9.126 μB
SCF iter  17: F=-45517.345291 eV  dr2=3.07e-3  M=8.000 μB ∫|m|=12.763 μB
SCF iter  33: F=-45517.352042 eV  dr2=1.66e-6  M=8.000 μB ∫|m|=13.076 μB
SCF converged after 33 iterations
Magnetization: 8.0000 μB (164.0000 up, 156.0000 down)
Absolute magnetization: 13.0863 μB (∫|ρ↑−ρ↓|, with the PAW one-centre terms)
E sigma→0 (E₀):  -45517.351312 eV
